# A search for the easiest hydrolysis for S3: TlPd2Cl5

Its self-consistent runs, the preliminary ones and those for corrections included. Energies and band edges depend on the cutoff and k-points, and different programs and functionals share no zero
| Program | Functional | Cutoff (eV) | Cell | Å³/atom | k-points | Energy (eV) | Pressure (GPa) | Largest force (eV/Å) |
| --- | --- | --- | --- | --- | --- | --- | --- | --- |
| VASP | r2scan+rvv10 (spin) | 500 | Pd2Cl4 | 23.257 | 14 | −69.23004 |  | 0.0046 |
| VASP | r2scan+rvv10 | 600 | Pd2Cl4 | 21.706 | 14 | −69.29580 | −0.017 | 0.0032 |
| VASP | r2scan+rvv10 | 600 | Pd2Cl4 | 21.706 | 64 | −69.29589 | 0.092 | 0.0048 |
| VASP | r2scan+rvv10 | 600 | Pd2Cl4 | 21.706 | 52 | −69.29586 | 0.091 | 0.0048 |
| VASP | r2scan+rvv10 (spin) | 500 | Tl1Pd1Cl3 | 23.754 | 8 | −95.52814 |  | 0.0000 |
| VASP | r2scan+rvv10 | 600 | Tl1Pd1Cl3 | 23.282 | 8 | −95.55498 | 0.111 | 0.0000 |
| VASP | r2scan+rvv10 (spin) | 500 | Tl1Pd1Cl3 | 23.282 | 10 | −95.50391 |  | 0.0000 |
| VASP | r2scan+rvv10 | 500 | Tl1Pd1Cl3 | 23.282 | 10 | −95.50262 |  | 0.0000 |
| VASP | r2scan+rvv10 | 600 | Tl1Pd1Cl3 | 23.282 | 28 | −95.51882 | 0.284 | 0.0000 |
| VASP | r2scan+rvv10 | 600 | O1H2 | 650.000 | 1 | −15.06426 | −0.002 | 0.0012 |
| VASP | r2scan+rvv10 | 600 | O1H2 | 650.000 | 1 | −15.06427 | −0.002 | 0.0012 |
| VASP | r2scan+rvv10 | 600 | Cl1H1 | 975.000 | 1 | −10.09776 | −0.000 | 0.0006 |
| VASP | r2scan+rvv10 | 600 | Cl1H1 | 975.000 | 1 | −10.09773 | −0.000 | 0.0006 |
| VASP | r2scan+rvv10 (spin) | 500 | Tl4H12O12 | 9.844 | 6 | −348.25441 |  | 0.1279 |
| VASP | r2scan+rvv10 | 600 | Tl4H12O12 | 9.766 | 6 | −348.31060 | −0.012 | 0.0096 |
| VASP | r2scan+rvv10 | 600 | Tl4H12O12 | 9.766 | 16 | −348.31297 | −0.116 | 0.0098 |
| VASP | r2scan+rvv10 (spin) | 500 | Tl16Pd12Cl40 | 27.310 | 3 | −1389.15850 |  | 0.1793 |
| VASP | r2scan+rvv10 | 600 | Tl16Pd12Cl40 | 25.512 | 2 | −1390.01121 | 0.010 | 0.0052 |
| VASP | r2scan+rvv10 | 600 | Tl16Pd12Cl40 | 25.512 | 6 | −1390.00378 | 0.063 | 0.0075 |
